# A molecule's splitting by DFT for F1-1: Sr3Y13Al4

Its self-consistent runs, the preliminary ones and those for corrections included. Energies and band edges depend on the cutoff and k-points, and different programs and functionals share no zero. A gap that is reported also takes in k-points off these meshes
| Program | Functional | Cutoff (eV) | Cell | Å³/atom | k-points | Energy (eV) | Band edges on its mesh (eV) | Pressure (GPa) | Largest force (eV/Å) |
| --- | --- | --- | --- | --- | --- | --- | --- | --- | --- |
| Our DFT code | r2scan | 500 | Sr3Y13Al4 | 31.750 | 9 | −63006.19259 |  | 0.423 | 0.0670 |
| Our DFT code | r2scan | 500 | Sr3Y13Al4 | 32.100 | 22 | −63006.25123 |  | 0.000 | 0.0013 |
| Our DFT code | r2scan | 500 | Sr3Y13Al4 | 32.100 | 48 | −63006.25823 |  | −0.005 | 0.0143 |
| Our DFT code | r2scan | 500 | Sr6Y26Al8 | 50.559 | 12 | −126009.74264 |  | −0.147 | 0.5508 |
| Our DFT code | r2scan | 500 | N2 | 975.000 | 1 | −769.62410 | −10.6329 −1.5162 | 0.000 | 0.0026 |
| Our DFT code | r2scan | 500 | Sr12Y52Al16N2 | 49.326 | 6 | −252791.13830 |  | −0.154 | 0.8388 |
| Our DFT code | r2scan | 500 | Sr12Y52Al16 | 50.559 | 6 | −252019.37253 |  | −0.166 | 0.5627 |
| Our DFT code | r2scan | 500 | Sr12Y52Al16N2 | 49.326 | 6 | −252791.15765 |  | −0.148 | 0.9339 |
| Our DFT code | r2scan | 500 | Sr12Y52Al16N2 | 49.326 | 6 | −252791.27513 |  | −0.157 | 1.4996 |
| Our DFT code | r2scan | 500 | Sr12Y52Al16N2 | 49.326 | 6 | −252789.01687 |  | −0.181 | 0.7678 |
| Our DFT code | r2scan | 500 | Sr12Y52Al16N2 | 49.326 | 6 | −252789.08235 |  | −0.183 | 0.6155 |
| Our DFT code | r2scan | 500 | Sr12Y52Al16N2 | 49.326 | 6 | −252789.12856 |  | −0.168 | 0.5744 |
| Our DFT code | r2scan | 500 | Sr12Y52Al16N2 | 49.326 | 6 | −252789.12294 |  | −0.165 | 0.5888 |
| Our DFT code | r2scan | 500 | Sr12Y52Al16N2 | 49.326 | 6 | −252789.13554 |  | −0.175 | 0.5842 |
| Our DFT code | r2scan | 500 | Sr12Y52Al16N2 | 49.326 | 6 | −252789.23009 |  | −0.170 | 0.6411 |
| Our DFT code | r2scan | 500 | Sr12Y52Al16N2 | 49.326 | 6 | −252789.26065 |  | −0.171 | 0.6011 |
| Our DFT code | r2scan | 500 | Sr12Y52Al16N2 | 49.326 | 6 | −252789.27922 |  | −0.167 | 0.6153 |
| Our DFT code | r2scan | 500 | Sr12Y52Al16N2 | 49.326 | 6 | −252789.46821 |  | −0.214 | 0.7544 |
| Our DFT code | r2scan | 500 | Sr12Y52Al16N2 | 49.326 | 6 | −252790.10669 |  | −0.245 | 1.1285 |
| Our DFT code | r2scan | 500 | Sr12Y52Al16N2 | 49.326 | 6 | −252790.95833 |  | −0.212 | 0.7264 |
| Our DFT code | r2scan | 500 | Sr12Y52Al16N2 | 49.326 | 6 | −252791.20077 |  | −0.203 | 0.8095 |
| Our DFT code | r2scan | 500 | Sr12Y52Al16N2 | 49.326 | 6 | −252791.70464 |  | −0.245 | 1.6978 |
| Our DFT code | r2scan | 500 | Sr12Y52Al16N2 | 49.326 | 6 | −252792.14749 |  | −0.163 | 0.8896 |
| Our DFT code | r2scan | 500 | Sr12Y52Al16N2 | 49.326 | 6 | −252792.57988 |  | −0.265 | 1.4079 |
| Our DFT code | r2scan | 500 | Sr12Y52Al16N2 | 49.326 | 6 | −252792.40865 |  | −0.145 | 1.4110 |
| Our DFT code | r2scan | 500 | Sr12Y52Al16N2 | 49.326 | 6 | −252792.43002 |  | −0.287 | 1.8211 |
| Our DFT code | r2scan | 500 | Sr12Y52Al16N2 | 49.326 | 6 | −252792.25775 |  | −0.180 | 0.8494 |
| Our DFT code | r2scan | 500 | Sr12Y52Al16N2 | 49.326 | 6 | −252792.13082 |  | −0.166 | 0.9111 |
| Our DFT code | r2scan | 500 | Sr12Y52Al16N2 | 49.326 | 6 | −252792.66039 |  | −0.252 | 1.1304 |
| Our DFT code | r2scan | 500 | Sr12Y52Al16N2 | 49.326 | 6 | −252792.66076 |  | −0.255 | 1.1263 |
| Our DFT code | r2scan | 500 | Sr12Y52Al16N2 | 49.326 | 6 | −252793.02416 |  | −0.121 | 1.3274 |
| Our DFT code | r2scan | 500 | Sr12Y52Al16N2 | 49.326 | 14 | −252791.26336 |  | −0.133 | 0.9323 |
| Our DFT code | r2scan | 500 | Sr12Y52Al16 | 50.559 | 12 | −252019.49133 |  | −0.149 | 0.5574 |
| Our DFT code | r2scan | 500 | Sr12Y52Al16 | 50.559 | 6 | −252019.37163 |  | −0.169 | 0.5627 |
| Our DFT code | r2scan | 500 | Sr12Y52Al16N2 | 49.326 | 14 | −252792.77081 |  | −0.240 | 1.1327 |
| Our DFT code | r2scan | 500 | Sr12Y52Al16 | 50.559 | 6 | −252019.37226 |  | −0.166 | 0.5655 |
| Our DFT code | r2scan | 500 | Sr12Y52Al16N2 | 49.326 | 14 | −252793.12917 |  | −0.108 | 1.3326 |
